# A shear to the peak of the stress for S1289: KRbTlV3Cl9

Its self-consistent runs, the preliminary ones and those for corrections included. Energies and band edges depend on the cutoff and k-points, and different programs and functionals share no zero. A gap that is reported also takes in k-points off these meshes
| Program | Functional | Cutoff (eV) | Cell | Å³/atom | k-points | Energy (eV) | Band edges on its mesh (eV) | Pressure (GPa) | Largest force (eV/Å) |
| --- | --- | --- | --- | --- | --- | --- | --- | --- | --- |
| Our DFT code | r2scan+rvv10 (spin) | 500 | Rb4K4Tl4V12Cl36 | 23.855 | 6 | −139181.81609 | 6.0626 8.3599 | −0.165 | 0.1869 |
| Our DFT code | r2scan+rvv10 (spin) | 500 | Rb4K4Tl4V12Cl36 | 23.700 | 6 | −139181.87607 | 6.1568 8.4163 | 0.003 | 0.0095 |
| Our DFT code | r2scan+rvv10 (spin) | 500 | Rb4K4Tl4V12Cl36 | 23.700 | 22 | −139181.87615 | 6.1629 8.4046 | 0.003 | 0.0096 |
| Our DFT code | r2scan+rvv10 (spin) | 500 | Rb4K4Tl4V12Cl36 | 23.700 | 10 | −139181.86481 | 6.1624 8.4012 | 0.002 | 0.0010 |
| Our DFT code | r2scan+rvv10 (spin) | 500 | Rb4K4Tl4V12Cl36 | 23.937 | 10 | −139181.83715 | 6.0358 8.2939 | −0.329 | 0.0015 |
| Our DFT code | r2scan+rvv10 (spin) | 500 | Rb4K4Tl4V12Cl36 | 23.937 | 10 | −139181.84726 | 6.0502 8.2672 | −0.268 | 0.0009 |
| Our DFT code | r2scan+rvv10 (spin) | 500 | Rb4K4Tl4V12Cl36 | 23.937 | 10 | −139181.84755 | 6.0596 8.2686 | −0.274 | 0.0015 |
| Our DFT code | r2scan+rvv10 (spin) | 500 | Rb4K4Tl4V12Cl36 | 23.700 | 10 | −139181.85448 | 6.1637 8.4014 | 0.006 | 0.0018 |
| Our DFT code | r2scan+rvv10 (spin) | 500 | Rb4K4Tl4V12Cl36 | 23.700 | 10 | −139181.85860 | 6.1626 8.4014 | 0.003 | 0.0015 |
| Our DFT code | r2scan+rvv10 (spin) | 500 | Rb4K4Tl4V12Cl36 | 23.702 | 10 | −139181.86497 | 6.1625 8.3999 | 0.001 | 0.0009 |
| Our DFT code | r2scan+rvv10 (spin) | 500 | Rb4K4Tl4V12Cl36 | 23.708 | 10 | −139181.69357 | 6.1647 8.3830 | 0.057 | 0.0009 |
| Our DFT code | r2scan+rvv10 (spin) | 500 | Rb4K4Tl4V12Cl36 | 23.762 | 10 | −139181.69497 | 6.1393 8.3497 | −0.002 | 0.0016 |
| Our DFT code | r2scan+rvv10 (spin) | 500 | Rb4K4Tl4V12Cl36 | 23.843 | 10 | −139181.18106 | 6.1132 8.2717 | 0.107 | 0.0021 |
| Our DFT code | r2scan+rvv10 (spin) | 500 | Rb4K4Tl4V12Cl36 | 23.942 | 10 | −139181.18277 | 6.0720 8.2063 | 0.001 | 0.0013 |
| Our DFT code | r2scan+rvv10 (spin) | 500 | Rb4K4Tl4V12Cl36 | 24.121 | 10 | −139180.42494 | 6.0087 8.0483 | 0.104 | 0.0006 |
| Our DFT code | r2scan+rvv10 (spin) | 500 | Rb4K4Tl4V12Cl36 | 24.217 | 10 | −139180.42525 | 5.9678 7.9848 | 0.005 | 0.0016 |
| Our DFT code | r2scan+rvv10 (spin) | 500 | Rb4K4Tl4V12Cl36 | 24.492 | 10 | −139181.44702 | 5.8411 7.8188 | −0.685 | 0.0018 |
| Our DFT code | r2scan+rvv10 (spin) | 500 | Rb4K4Tl4V12Cl36 | 23.827 | 10 | −139181.63208 | 6.1134 8.2878 | −0.050 | 0.0006 |
| Our DFT code | r2scan+rvv10 (spin) | 500 | Rb4K4Tl4V12Cl36 | 23.778 | 10 | −139181.63495 | 6.1305 8.3203 | 0.005 | 0.0020 |
| Our DFT code | r2scan+rvv10 (spin) | 500 | Rb4K4Tl4V12Cl36 | 24.079 | 10 | −139180.82799 | 6.0194 8.0978 | −0.007 | 0.0014 |
| Our DFT code | r2scan+rvv10 (spin) | 500 | Rb4K4Tl4V12Cl36 | 24.072 | 10 | −139180.82855 | 6.0222 8.1029 | 0.001 | 0.0016 |
| Our DFT code | r2scan+rvv10 (spin) | 500 | Rb4K4Tl4V12Cl36 | 24.354 | 10 | −139179.98834 | 5.9180 7.8631 | 0.055 | 0.0023 |
| Our DFT code | r2scan+rvv10 (spin) | 500 | Rb4K4Tl4V12Cl36 | 24.408 | 10 | −139179.98913 | 5.8948 7.8328 | 0.009 | 0.0023 |
| Our DFT code | r2scan+rvv10 (spin) | 500 | Rb4K4Tl4V12Cl36 | 24.312 | 10 | −139180.21019 | 5.9306 7.9112 | −0.006 | 0.0007 |
| Our DFT code | r2scan+rvv10 (spin) | 500 | Rb4K4Tl4V12Cl36 | 24.504 | 10 | −139181.36549 | 5.8333 7.8122 | −0.665 | 0.0011 |
| Our DFT code | r2scan+rvv10 (spin) | 500 | Rb4K4Tl4V12Cl36 | 23.816 | 10 | −139181.50906 | 6.1295 8.2731 | 0.019 | 0.0017 |
| Our DFT code | r2scan+rvv10 (spin) | 500 | Rb4K4Tl4V12Cl36 | 23.840 | 10 | −139181.52441 | 6.1032 8.2771 | −0.027 | 0.0022 |
| Our DFT code | r2scan+rvv10 (spin) | 500 | Rb4K4Tl4V12Cl36 | 23.821 | 10 | −139181.52597 | 6.1136 8.2857 | −0.001 | 0.0022 |
